# Optical properties: Sn5PbCO4, polymorph F3

The nominal charges in Sn5PbCO4 are Sn +2, Pb +2, C -4 and O -2.

Optical properties of Sn5PbCO4 in polymorph F3
Orderings: F3-1 (P1), 44 atoms, standing for 51% of the weight at 300 K; F3-22 (P1), 44 atoms, standing for 45% of the weight at 300 K
Each share includes any other orderings that were assigned to it
Method: independent electrons in r²SCAN+rVV10, with an assumed damping of 0.1 eV
Left out: excitons, local fields (not in the ±; a field response has them), transitions that need a phonon, spin–orbit coupling in the spectrum, bands over 22 eV up, off-diagonal parts between bands
The means and the spread mix two methods: the principal plasma energies are BoltzTraP2's in F3-1 (P1) (0.127, 3.846 and 4.339 eV, from a separate interpolation of the bands), and VASP's rougher ones in F3-22 (P1)
Not reliable: VASP's plasma energy along an axis with only two k-points, where symmetry can cancel the velocity, and so the anisotropy and the infrared along it
Not in the ±: the smearing and the few k-points, which can lower or raise VASP's plasma energy, in other structures often by over 10%


VASP, squared plasma energy along x, y, z in ordering F3-1 (P1) (eV²; no gap; filling smeared by 0.2 eV; no spin)
3×2×2: 3.907, 0.532, 0.003
3×3×2: 17.306, 5.063, 0.012
4×3×2: 28.087, 26.383, 0.026
mean: 16.433, 10.659, 0.014
used in its place: principal plasma energies from a separate interpolation of the bands in BoltzTraP2 (their errors aren't in the ± below), along their own axes: 0.127 eV along (0.00, 0.00, 1.00), 3.846 eV along (-0.06, 1.00, 0.00) and 4.339 eV along (1.00, 0.06, 0.00)
no free electrons' plasma edge (ε₁ is already positive at 0.1 eV) along: z

First and highest prominent peaks of the mean ε₂ between bands from 0.3 to 10 eV in ordering F3-1 (P1)
3.18 eV: 14.59
These are local peaks, and ε₂ between bands is larger at lower energies: 22.2 at 1 eV

Highest prominent peak of the loss function below 22 eV in ordering F3-1 (P1)
12.1 eV: 1.23

Colour of reflected daylight in ordering F3-1 (P1) (CIELAB)
L* 81, a* 1, b* 0

Weighted means (of the mean spectrum of three close k-meshes; ± is their scatter, and at least the last digit; the count along a₃ wasn't varied)
Plasma energy of the free electrons, as a root mean square (eV): 3.15; by ordering 3.35, 2.92
Greatest principal plasma energy (eV): 4.11; by ordering 4.34, 3.86
Plasma edge along x, where ε₁ first rises through zero (eV): 11.20; by ordering 11.37, 11.01
Reflectance at 193 nm (%): 37.8 ± 3.2; by ordering 38.4, 37.1
Reflectance at 450 nm (%): 57.4 ± 6.0; by ordering 57.7, 57.0
Reflectance at 589 nm (%): 57.1 ± 6.2; by ordering 58.2, 55.9
Reflectance at 1550 nm (%): 69.7 ± 4.8; by ordering 69.9, 69.4
Plasma edge along y, where ε₁ first rises through zero (eV), by ordering: 11.87, 0.12; no mean, as edges so far apart may be different crossings





Wall time and hardware
Rough PBE steps, only to start the orbitals (for the spectrum), in VASP at 600 eV, 44 atoms of F3-1 (P1), 26 k-points, 268 bands: 5045 s on 16 CPU cores (Intel(R) Xeon(R) Processor @ 2.80GHz)
r²SCAN+rVV10, self-consistent (for the spectrum), in VASP at 600 eV, 44 atoms of F3-1 (P1), 26 k-points, 268 bands: 5084 s on 16 CPU cores (Intel(R) Xeon(R) Processor @ 2.80GHz)
r²SCAN+rVV10, dielectric function at the held density (for the spectrum), in VASP at 600 eV, 44 atoms of F3-1 (P1), 8 k-points, 496 bands: 1496 s on 16 CPU cores (Intel(R) Xeon(R) Processor @ 2.80GHz)
r²SCAN+rVV10, dielectric function at the held density (for the spectrum), in VASP at 600 eV, 44 atoms of F3-1 (P1), 10 k-points, 496 bands: 1867 s on 16 CPU cores (Intel(R) Xeon(R) Processor @ 2.80GHz)
r²SCAN+rVV10, dielectric function at the held density (for the spectrum), in VASP at 600 eV, 44 atoms of F3-1 (P1), 14 k-points, 496 bands: 2629 s on 16 CPU cores (Intel(R) Xeon(R) Processor @ 2.80GHz)
Rough PBE steps, only to start the orbitals (for the spectrum), in VASP at 600 eV, 44 atoms of F3-22 (P1), 26 k-points, 268 bands: 2053 s on 16 CPU cores (AMD EPYC)
r²SCAN+rVV10, self-consistent (for the spectrum), in VASP at 600 eV, 44 atoms of F3-22 (P1), 26 k-points, 268 bands: 1910 s on 16 CPU cores (AMD EPYC)
r²SCAN+rVV10, dielectric function at the held density (for the spectrum), in VASP at 600 eV, 44 atoms of F3-22 (P1), 8 k-points, 496 bands: 758 s on 16 CPU cores (AMD EPYC)
r²SCAN+rVV10, dielectric function at the held density (for the spectrum), in VASP at 600 eV, 44 atoms of F3-22 (P1), 10 k-points, 496 bands: 938 s on 16 CPU cores (AMD EPYC)
r²SCAN+rVV10, dielectric function at the held density (for the spectrum), in VASP at 600 eV, 44 atoms of F3-22 (P1), 14 k-points, 496 bands: 1249 s on 16 CPU cores (AMD EPYC)

Further known sources of error: the limited number of empty bands.
